# Phonons of NaCl in DFT: Na13Li5Cu4Ag2Cl24

Calculated with VASP (r²SCAN+rVV10) and phonopy.

## The displacements

| Run | Atom | Displacement (Å) | Energy above the undisplaced cell (meV) | Restoring force over displacement (eV/Å²) | Electronic steps |
| --- | --- | --- | --- | --- | --- |
| 1 | Na 1 | 0.0107 0.0160 0.0053 | 0.40 | 2.487 | 11 |
| 2 | Cl 21 | 0.0107 0.0160 0.0053 | 0.61 | 3.051 | 11 |
| 3 | Na 1 | −0.0107 −0.0160 −0.0053 | 0.40 | 2.487 | 11 |
| 4 | Cl 21 | −0.0107 −0.0160 −0.0053 | 0.61 | 3.055 | 11 |

## The run that the report quotes

```
DAV:   5    -0.266176526531E+03    0.15438E-02   -0.53190E-04   424   0.110E-01    0.497E-02
DAV:   6    -0.266175853316E+03    0.67322E-03   -0.90664E-05   560   0.543E-02    0.251E-02
DAV:   7    -0.266175965060E+03   -0.11174E-03   -0.49339E-06   344   0.143E-02    0.831E-03
DAV:   8    -0.266175867746E+03    0.97315E-04   -0.30745E-06   312   0.844E-03    0.517E-03
DAV:   9    -0.266175905404E+03   -0.37658E-04   -0.11296E-06   240   0.595E-03    0.276E-03
DAV:  10    -0.266175914305E+03   -0.89008E-05   -0.18817E-07   224   0.351E-03    0.833E-04
DAV:  11    -0.266175914770E+03   -0.46498E-06   -0.12530E-07   224   0.163E-03
   1 F= -.26617591E+03 E0= -.26617591E+03  d E =-.747228E-14
```

```
  FREE ENERGIE OF THE ION-ELECTRON SYSTEM (eV)
  ---------------------------------------------------
  free  energy   TOTEN  =      -266.17591477 eV

  energy  without entropy=     -266.17591477  energy(sigma->0) =     -266.17591477
 POSITION                                       TOTAL-FORCE (eV/Angst)
 -----------------------------------------------------------------------------------
      0.00000      0.00000      0.00000        -0.001106     -0.001990     -0.001254
     11.10321     -2.77580     -8.32741         0.008219      0.002477      0.000862
     11.10321      0.00000     -5.55160         0.000975     -0.000099     -0.000248
     11.10321      2.77580     -2.77580         0.000471      0.000665     -0.000521
      5.55160     -2.77580     -2.77580         0.000468      0.000669     -0.000531
      5.55160      0.00000     -0.00000         0.000976     -0.000102     -0.000258
      8.32741      2.77580     -5.55160         0.001755      0.011675      0.000879
      8.32741      5.55160     -2.77580         0.001706      0.002529      0.004264
      2.77580     -0.00000     -2.77580        -0.000033     -0.000091     -0.001630
      2.77580      2.77580     -0.00000         0.001728      0.002583      0.004191
     13.87901     -0.00000     -8.32741         0.001676      0.013084      0.000846
     13.87901      2.77580     -5.55160        -0.000901     -0.000768     -0.000127
     11.10321      5.55160     -5.55160         0.008736      0.002383      0.000831
      5.55160      0.00000     -5.55160        -0.001114     -0.001977     -0.001269
      5.55160      2.77580     -2.77580        -0.000602     -0.000345      0.001345
      8.32741     -2.77580     -5.55160        -0.000917      0.000062      0.000533
      8.32741     -0.00000     -2.77580        -0.000031     -0.001076      0.000166
      8.32741      2.77580     -0.00000        -0.000913      0.000059      0.000532
      5.55160      5.55160     -0.00000        -0.000604     -0.000335      0.001367
      8.32741     -0.00000     -8.32741        -0.000923     -0.000757     -0.000120
      8.33810      5.56764     -5.54626        -0.032858     -0.048790     -0.016220
      8.32741      8.32741     -2.77580        -0.000302      0.003974      0.004303
      8.32741     -5.55160     -5.55160         0.000152     -0.000147      0.000164
      8.32741     -2.77580     -2.77580        -0.000269      0.001411     -0.002480
      8.32741      0.00000     -0.00000         0.000179      0.001198      0.000134
      8.32741     -2.77580     -8.32741         0.001136     -0.000486     -0.000198
      5.55160     -2.77580     -5.55160         0.002580     -0.001206      0.003025
      5.55160     -0.00000     -2.77580        -0.000038      0.000610      0.000180
      5.55160      2.77580     -0.00000         0.000610     -0.000960     -0.001631
     11.10321      8.32741     -5.55160         0.005265      0.005118     -0.000075
      5.55160      2.77580     -5.55160         0.005069      0.005000     -0.000048
      5.55160      5.55160     -2.77580         0.000610     -0.000962     -0.001637
      8.32741      0.00000     -5.55160         0.000186      0.001127      0.000111
      8.32741      2.77580     -2.77580        -0.000270      0.001465     -0.002427
      8.32741      5.55160     -0.00000         0.000176     -0.000162      0.000159
     11.10321     -0.00000     -2.77580        -0.000018      0.000622      0.000185
      5.55160     -5.55160     -2.77580         0.002527     -0.001169      0.002975
     11.10321     -0.00000     -8.32741        -0.002017      0.000373     -0.000269
      2.77580      0.00000     -0.00000        -0.000288      0.003900      0.004144
     11.10321      2.77580     -5.55160        -0.001997      0.000439     -0.000255
 -----------------------------------------------------------------------------------
    total drift:                                0.000594     -0.000210      0.000552
```

## Frequencies at the wave vectors that the supercell holds, in THz

(0.400, 0.100, 0.300): 2.48 2.81 4.93 5.27 5.89 6.34

(0.000, 0.500, 0.500): 2.58 2.58 4.32 5.88 5.88 6.28

(0.300, −0.050, −0.150): 3.03 3.71 4.62 4.94 5.45 6.92

(−0.200, 0.200, −0.400): 3.30 4.06 4.14 5.51 5.93 6.04

(0.500, 0.250, −0.250): 3.64 3.64 4.56 5.13 6.08 6.08

Further known sources of error: the phonons' missing dipole–dipole term.
